# A search for the first reaction for S370: Hg3Bi5Cl28

Its self-consistent runs, the preliminary ones and those for corrections included. Energies and band edges depend on the cutoff and k-points, and different programs and functionals share no zero
| Program | Functional | Cutoff (eV) | Cell | Å³/atom | k-points | Energy (eV) | Pressure (GPa) | Largest force (eV/Å) |
| --- | --- | --- | --- | --- | --- | --- | --- | --- |
| VASP | r2scan+rvv10 (spin) | 500 | Cl4 | 29.159 | 15 | −23.65406 |  | 0.0891 |
| VASP | r2scan+rvv10 | 600 | Cl4 | 25.712 | 12 | −23.71812 | 0.001 | 0.0038 |
| VASP | r2scan+rvv10 | 600 | Cl4 | 25.576 | 12 | −23.72197 | 0.000 | 0.0074 |
| VASP | r2scan+rvv10 | 600 | Cl4 | 25.576 | 42 | −23.72262 | 0.094 | 0.0053 |
| VASP | r2scan+rvv10 (spin) | 500 | Bi2Cl6 | 27.472 | 11 | −159.80792 |  | 0.0379 |
| VASP | r2scan+rvv10 | 600 | Bi2Cl6 | 25.738 | 8 | −159.85771 | 0.055 | 0.0153 |
| VASP | r2scan+rvv10 | 600 | Bi2Cl6 | 25.738 | 28 | −159.86136 | 0.116 | 0.0211 |
| VASP | r2scan+rvv10 (spin) | 500 | Hg4Cl8 | 28.817 | 8 | −250.47770 |  | 0.0342 |
| VASP | r2scan+rvv10 | 600 | Hg4Cl8 | 26.480 | 6 | −250.61967 | 0.037 | 0.0074 |
| VASP | r2scan+rvv10 | 600 | Hg4Cl8 | 26.524 | 6 | −250.61997 | 0.015 | 0.0015 |
| VASP | r2scan+rvv10 | 600 | Hg4Cl8 | 26.524 | 22 | −250.64598 | 0.061 | 0.0121 |
| VASP | r2scan+rvv10 (spin) | 500 | O16Cl8 | 17.896 | 6 | −135.36895 |  | 0.1031 |
| VASP | r2scan+rvv10 | 600 | O16Cl8 | 15.022 | 5 | −135.91427 | −0.018 | 0.0329 |
| VASP | r2scan+rvv10 | 600 | O16Cl8 | 15.070 | 8 | −135.91663 | −0.020 | 0.0062 |
| VASP | r2scan+rvv10 | 600 | O16Cl8 | 15.070 | 20 | −135.91676 | −0.041 | 0.0060 |
| VASP | r2scan+rvv10 (spin) | 500 | Bi2Cl6 | 25.222 | 12 | −159.81692 |  | 0.1250 |
| VASP | r2scan+rvv10 | 600 | Bi2Cl6 | 25.045 | 8 | −159.82542 | 0.109 | 0.0078 |
| VASP | r2scan+rvv10 | 600 | Bi2Cl6 | 25.045 | 28 | −159.83935 | 0.067 | 0.0140 |
